# Fermi surface and conduction: Ho2Re3H18, polymorph S24

The nominal charges in Ho2Re3H18 are Ho +3, Re +4 and H -1.

The Fermi surface of state S24, which stands for 100% of the polymorph at 300 K (VASP, r²SCAN without spin polarisation or U; no spin–orbit coupling; BoltzTraP2; directions are Cartesian; ± is the change on a mesh twice as coarse)
| Quantity at 300 K | Value |
| --- | --- |
| Bands that are partly filled | 2 |
| The widest one's width (eV) | 1.17 |
| States per eV and atom | 0.0284 ± 0.0002 |
| Mean σ/τ (10¹⁹ S/(m s)) | 0.465 ± 0.018 |
| Unscreened plasma energy along (0.01, 0.96, 0.28) (eV) | 0.261 ± 0.009 |
| Unscreened plasma energy along (0.07, −0.28, 0.96) (eV) | 0.451 ± 0.006 |
| Unscreened plasma energy along (1.00, 0.01, −0.07) (eV) | 0.642 ± 0.022 |
| Root mean square speed (10⁶ m/s) | 0.15 |
| Resistivity times free path, for grains side by side (10⁻¹⁶ Ω m²) | 374 ± 11 |
| Seebeck coefficient with one time between collisions (μV/K) | −36 ± 9 |

Conditions
Spin–orbit coupling, which is strong on Re, may split bands and reshape the sheets.

Wall time and hardware
VASP, r²SCAN, the density and the bands on the dense mesh, with their sums; 46 atoms; 868 s on 60 CPUs (Intel Xeon)
